# Thermal conductivity of the lattice: ScTl8FeBr12Cl2, polymorph S703

The nominal charges in ScTl8FeBr12Cl2 are Sc +3, Tl +1, Fe +3, Br -1 and Cl -1.

Thermal conductivity of the lattice of polymorph S703, from three-phonon and isotope scattering in the learned potential (phono3py, relaxation times, with the terms between branches)
| T (K) | Mean over directions (W/(m K)) | Share from coherence between branches |
| --- | --- | --- |
| 100 | 0.262 | 43% |
| 200 | 0.206 | 63% |
| 300 | 0.188 | 72% |
| 600 | 0.171 | 85% |
| 900 | 0.165 | 89% |

At 300 K, in W/(m K)
| Mean | Error bar | Along a | Along b | Along c | Mean with 30 nm grains |
| --- | --- | --- | --- | --- | --- |
| 0.188 | ±0.022 | 0.209 | 0.184 | 0.169 | 0.181 |

Sources of the error bar of S703, added in quadrature
| Source | Arithmetic | Change (W/(m K)) |
| --- | --- | --- |
| Mesh, carried on to an endless one | (0.188 − 0.177)/(∛(100/27) − 1) | 0.020 |
| Range of the constants | 0.185 − 0.177 | 0.008 |

Diffusivity κ/C and effusivity √(κC) of S703, from the mean conductivity and the harmonic heat capacity
| T (K) | κ (W/(m K)) | C (MJ/(m³ K)) | Diffusivity (mm²/s) | Effusivity (W √s/(m² K)) |
| --- | --- | --- | --- | --- |
| 100 | 0.262 | 1.12 | 0.233 | 540 |
| 300 | 0.188 | 1.29 | 0.146 | 490 |
| 600 | 0.171 | 1.31 | 0.131 | 470 |

The modes of S703 at 300 K, with medians weighted by the heat carried as particles
| Median frequency (THz) | Speed (km/s) | Lifetime (ps) | Mean free path (nm) |
| --- | --- | --- | --- |
| 0.5 | 0.88 | 3.3 | 3.0 |

Anharmonicity of S703
| T (K) | Width ÷ frequency, capped at 100%, mean by heat capacity | Heat capacity in overdamped modes | Anharmonic share of the rms force |
| --- | --- | --- | --- |
| 100 | 3.8% | 0.0% | 23% |
| 300 | 10.8% | 0.0% | 42% |
| 600 | 21.5% | 0.0% | 68% |

Limits and warnings
The bar is the mean's alone, and covers the mesh and the range of the third-order constants, but those constants weren't tested against DFT for S703. It doesn't cover the harmonic supercell's size, four-phonon scattering, the shift of frequencies with temperature or defects, which may matter more.
The formula for the coherence counts beating within one layer, chain or molecular unit as flow, even where no force joins that unit to the next. So it can overstate the conductivity across weak bonds, and with it the mean, which the bar doesn't cover.
In S703 the modes' widths at 300 K average 11% of their frequencies, counting none as over 100%, and modes wider than their frequency hold 0.0% of the heat capacity. The theory takes the widths to be small, so the value is far rougher than its bar.
The potential has no spins, so magnetic order, its heat capacity and its coupling to the lattice are left out.
In S703 42% of the rms force at 300 K isn't harmonic, so its values at that temperature and above are rough.
No separate long-range electric term is added to the phonons, so the splitting of longitudinal from transverse optical modes is missing at Γ and rough near it.
The values are for a perfect crystal, and assume that the phase survives at each temperature.

Wall time and hardware
The test of anharmonicity, the third-order constants and phono3py's three runs, in the learned potential, for S703 (48 atoms in the cell): 1,244 s on one H100 and 20 CPU cores, both shared with up to five other calculations.


The terms between branches here have Lorentzian lines, which overstate the pairs of modes that lie far apart in frequency. A rough
  test took the modes as damped oscillators instead, with 16 wave vectors, a small supercell and the widths found before. At 300 K
  it lowers the mean conductivity of S703 by 6%, or 6% in the worst direction. So the values with Lorentzians are probably too
  high by about that much, which their bars don't cover.



Further known sources of error: the mesh of k-points or wave vectors.